# A search for the easiest hydrolysis for F1-1: LiLaYGe3Se9Cl

Its self-consistent runs, the preliminary ones and those for corrections included. Energies and band edges depend on the cutoff and k-points, and different programs and functionals share no zero
| Program | Functional | Cutoff (eV) | Cell | Å³/atom | k-points | Energy (eV) | Pressure (GPa) | Largest force (eV/Å) |
| --- | --- | --- | --- | --- | --- | --- | --- | --- |
| VASP | r2scan+rvv10 (spin) | 500 | La2Cl6 | 26.934 | 9 | −115.72339 |  | 0.0185 |
| VASP | r2scan+rvv10 | 600 | La2Cl6 | 26.326 | 9 | −115.74468 | 0.007 | 0.0037 |
| VASP | r2scan+rvv10 | 600 | La2Cl6 | 26.326 | 16 | −115.74474 | 0.091 | 0.0021 |
| VASP | r2scan+rvv10 (spin) | 500 | Li1Cl1 | 16.998 | 10 | −14.03082 |  | 0.0000 |
| VASP | r2scan+rvv10 | 600 | Li1Cl1 | 16.451 | 10 | −14.03993 | −0.006 | 0.0000 |
| VASP | r2scan+rvv10 | 600 | Li1Cl1 | 16.451 | 35 | −14.04104 | 0.012 | 0.0000 |
| VASP | r2scan+rvv10 (spin) | 500 | Ge2Se4 | 28.101 | 6 | −85.32392 |  | 0.0146 |
| VASP | r2scan+rvv10 | 600 | Ge2Se4 | 28.296 | 5 | −85.18524 | 0.009 | 0.0044 |
| VASP | r2scan+rvv10 | 600 | Ge2Se4 | 28.296 | 18 | −85.31183 | −0.188 | 0.1117 |
| VASP | r2scan+rvv10 (spin) | 500 | La2Y6Se12 | 27.485 | 6 | −393.85164 |  | 0.0725 |
| VASP | r2scan+rvv10 | 600 | La2Y6Se12 | 27.015 | 5 | −393.87517 | −0.002 | 0.0133 |
| VASP | r2scan+rvv10 | 600 | La2Y6Se12 | 27.015 | 18 | −393.91527 | −0.002 | 0.0224 |
| VASP | r2scan+rvv10 (spin) | 500 | La6Li2Ge2Se14 | 25.807 | 4 | −451.52293 |  | 0.0803 |
| VASP | r2scan+rvv10 | 600 | La6Li2Ge2Se14 | 25.298 | 4 | −451.55085 | 0.078 | 0.0029 |
| VASP | r2scan+rvv10 | 600 | La6Li2Ge2Se14 | 25.298 | 9 | −451.56364 | 0.381 | 0.0051 |
| VASP | r2scan+rvv10 | 600 | O1H2 | 650.000 | 1 | −15.06425 | −0.002 | 0.0013 |
| VASP | r2scan+rvv10 | 600 | O1H2 | 650.000 | 1 | −15.06426 | −0.002 | 0.0012 |
| VASP | r2scan+rvv10 | 600 | Cl1H1 | 975.000 | 1 | −10.09777 | −0.000 | 0.0006 |
| VASP | r2scan+rvv10 | 600 | Cl1H1 | 975.000 | 1 | −10.09772 | −0.000 | 0.0006 |
| VASP | r2scan+rvv10 (spin) | 500 | La4Se8 | 26.303 | 8 | −254.73332 |  | 0.0760 |
| VASP | r2scan+rvv10 | 600 | La4Se8 | 26.010 | 8 | −254.74907 | −0.014 | 0.0143 |
| VASP | r2scan+rvv10 | 600 | La4Se8 | 26.010 | 26 | −254.75082 | 0.014 | 0.0294 |
| VASP | r2scan+rvv10 | 600 | La4Se8 | 26.010 | 25 | −254.75061 | 0.011 | 0.0352 |
| VASP | r2scan+rvv10 (spin) | 500 | Y8Se12 | 29.041 | 6 | −374.41968 |  | 0.0348 |
| VASP | r2scan+rvv10 | 600 | Y8Se12 | 28.615 | 4 | −374.46440 | 0.005 | 0.0038 |
| VASP | r2scan+rvv10 | 600 | Y8Se12 | 28.615 | 15 | −374.45224 | 0.040 | 0.0111 |
| VASP | r2scan+rvv10 (spin) | 500 | Li1Y1Se2 | 23.031 | 8 | −60.33418 |  | 0.0407 |
| VASP | r2scan+rvv10 | 600 | Li1Y1Se2 | 22.978 | 8 | −60.29028 | 0.017 | 0.0044 |
| VASP | r2scan+rvv10 | 600 | Li1Y1Se2 | 22.978 | 35 | −60.33837 | −0.153 | 0.0166 |
| VASP | r2scan+rvv10 (spin) | 500 | Y2Se1O2 | 17.296 | 12 | −83.17405 |  | 0.0802 |
| VASP | r2scan+rvv10 | 600 | Y2Se1O2 | 17.179 | 9 | −83.16589 | 0.050 | 0.0071 |
| VASP | r2scan+rvv10 | 600 | Y2Se1O2 | 17.179 | 38 | −83.17964 | −0.006 | 0.0084 |
